# A search under pressure: Zn4HI7

DFT here is VASP in r²SCAN+rVV10.

S7 at 5 GPa, as DFT relaxed it:
C2; a 13.201, b 4.371, c 23.025, α 90.0, β 101.0, γ 90.0
Zn 4c 0.846 0.555 0.662
Zn 4c 0.271 0.604 0.933
Zn 4c 0.187 0.148 0.435
Zn 4c 0.694 0.575 0.206
H 4c 0.270 0.848 0.614
I 4c 0.878 0.345 0.027
I 4c 0.023 0.850 0.387
I 4c 0.955 0.341 0.757
I 4c 0.167 0.866 0.839
I 4c 0.859 0.353 0.469
I 4c 0.198 0.342 0.699
I 4c 0.410 0.317 0.889
Zn has 4 H/I at 1.62–2.60 Å.

VASP's OSZICAR for S7 at 5 GPa, and the stress from its OUTCAR, to which the script adds a correction for the finite basis (the Pulay stress):
       N       E                     dE             d eps       ncg     rms          rms(c)
DAV:   1    -0.427429167386E+03   -0.42743E+03   -0.57552E+00  6000   0.208E+01    0.469E+00
DAV:   2    -0.427311887567E+03    0.11728E+00   -0.10141E+00  5655   0.203E+01    0.305E+00
DAV:   3    -0.427318969316E+03   -0.70817E-02   -0.68499E-02  6420   0.532E+00    0.123E+00
DAV:   4    -0.427318904684E+03    0.64632E-04   -0.14321E-02  6090   0.245E+00    0.184E-01
DAV:   5    -0.427318818429E+03    0.86255E-04   -0.26061E-03  6165   0.113E+00    0.241E-01
DAV:   6    -0.427318874915E+03   -0.56486E-04   -0.38626E-04  6135   0.166E-01    0.276E-01
DAV:   7    -0.427318891971E+03   -0.17056E-04   -0.43818E-04  5550   0.604E-01    0.151E-01
DAV:   8    -0.427318872717E+03    0.19254E-04   -0.18754E-04  5625   0.342E-01    0.901E-02
DAV:   9    -0.427318857321E+03    0.15396E-04   -0.28744E-05  3420   0.104E-01    0.695E-02
DAV:  10    -0.427318833467E+03    0.23854E-04   -0.28013E-05  3780   0.125E-01    0.408E-02
DAV:  11    -0.427318824506E+03    0.89614E-05   -0.27617E-05  3900   0.106E-01    0.225E-02
DAV:  12    -0.427318826219E+03   -0.17131E-05   -0.40279E-05  4365   0.432E-02
   1 F= -.42731883E+03 E0= -.42731883E+03  d E =-.260735E-15
  in kB      49.47458    46.76250    48.92465     0.00000    -0.00000     0.03200
  external pressure =       48.39 kB  Pullay stress =        0.00 kB

S23 at 5 GPa, as DFT relaxed it:
P1; a 4.357, b 6.933, c 22.812, α 93.6, β 95.4, γ 108.2
Zn 0.369 0.676 0.632
Zn 0.316 0.032 0.225
Zn 0.006 0.243 0.358
Zn 0.203 0.457 0.495
Zn 0.844 0.998 0.128
Zn 0.029 0.884 0.768
Zn 0.685 0.091 0.902
Zn 0.342 0.124 0.999
H 0.137 0.136 0.177
H 0.453 0.987 0.950
I 0.430 0.720 0.177
I 0.788 0.365 0.263
I 0.087 0.907 0.320
I 0.483 0.566 0.402
I 0.738 0.128 0.452
I 0.112 0.788 0.538
I 0.469 0.348 0.588
I 0.818 0.008 0.673
I 0.114 0.554 0.726
I 0.487 0.217 0.808
I 0.793 0.760 0.864
I 0.161 0.403 0.950
I 0.687 0.310 0.095
I 0.911 0.812 0.033
Zn has 4 H/I at 1.62–2.60 Å.

VASP's OSZICAR for S23 at 5 GPa, and the stress from its OUTCAR, to which the script adds a correction for the finite basis (the Pulay stress):
       N       E                     dE             d eps       ncg     rms          rms(c)
DAV:   1    -0.427303772950E+03   -0.42730E+03   -0.57735E+00  6000   0.210E+01    0.469E+00
DAV:   2    -0.427185773174E+03    0.11800E+00   -0.10130E+00  5655   0.205E+01    0.305E+00
DAV:   3    -0.427193482569E+03   -0.77094E-02   -0.75152E-02  6195   0.642E+00    0.125E+00
DAV:   4    -0.427193284305E+03    0.19826E-03   -0.17013E-02  6060   0.399E+00    0.173E-01
DAV:   5    -0.427193183217E+03    0.10109E-03   -0.35309E-03  6180   0.144E+00    0.242E-01
DAV:   6    -0.427193272527E+03   -0.89309E-04   -0.61224E-04  6075   0.217E-01    0.290E-01
DAV:   7    -0.427193245789E+03    0.26738E-04   -0.40160E-04  5610   0.626E-01    0.152E-01
DAV:   8    -0.427193248289E+03   -0.25000E-05   -0.17340E-04  5775   0.276E-01    0.945E-02
DAV:   9    -0.427193239121E+03    0.91675E-05   -0.25718E-05  3345   0.797E-02    0.737E-02
DAV:  10    -0.427193221437E+03    0.17684E-04   -0.12298E-05  3180   0.849E-02    0.523E-02
DAV:  11    -0.427193209796E+03    0.11641E-04   -0.26443E-05  4005   0.121E-01    0.224E-02
DAV:  12    -0.427193212334E+03   -0.25379E-05   -0.36546E-05  4065   0.518E-02
   1 F= -.42719321E+03 E0= -.42719321E+03  d E =-.101923E-16
  in kB      48.80657    51.99624    51.48690    -0.23193    -0.04320    -0.14458
  external pressure =       50.76 kB  Pullay stress =        0.00 kB

S16 at 5 GPa, as DFT relaxed it:
P1; a 4.389, b 13.230, c 22.965, α 79.0, β 90.0, γ 90.0
Zn 0.585 0.228 0.127
Zn 0.510 0.847 0.767
Zn 0.993 0.888 0.899
Zn 0.584 0.857 0.997
Zn 0.010 0.809 0.631
Zn 0.993 0.198 0.224
Zn 0.502 0.236 0.357
Zn 0.506 0.772 0.495
Zn 0.084 0.730 0.127
Zn 0.545 0.347 0.767
Zn 0.493 0.388 0.902
Zn 0.083 0.356 0.998
Zn 0.511 0.310 0.629
Zn 0.492 0.698 0.224
Zn 0.004 0.736 0.357
Zn 0.009 0.272 0.494
H 0.784 0.813 0.948
H 0.786 0.273 0.176
H 0.290 0.311 0.950
H 0.285 0.773 0.176
I 0.768 0.702 0.725
I 0.271 0.955 0.672
I 0.276 0.740 0.862
I 0.766 0.997 0.806
I 0.284 0.019 0.948
I 0.791 0.184 0.031
I 0.293 0.401 0.094
I 0.286 0.066 0.175
I 0.774 0.089 0.318
I 0.280 0.345 0.261
I 0.275 0.127 0.452
I 0.274 0.879 0.399
I 0.775 0.164 0.588
I 0.772 0.916 0.536
I 0.255 0.208 0.724
I 0.804 0.450 0.672
I 0.801 0.245 0.862
I 0.253 0.491 0.807
I 0.789 0.520 0.949
I 0.291 0.684 0.031
I 0.790 0.902 0.093
I 0.786 0.567 0.175
I 0.273 0.589 0.318
I 0.779 0.845 0.261
I 0.773 0.628 0.452
I 0.774 0.379 0.399
I 0.273 0.664 0.589
I 0.272 0.418 0.535
Zn has 4 H/I at 1.62–2.62 Å.

VASP's OSZICAR for S16 at 5 GPa, and the stress from its OUTCAR, to which the script adds a correction for the finite basis (the Pulay stress):
       N       E                     dE             d eps       ncg     rms          rms(c)
DAV:   1    -0.854915608203E+03   -0.85492E+03   -0.11285E+01  4770   0.213E+01    0.651E+00
DAV:   2    -0.854700058883E+03    0.21555E+00   -0.18750E+00  4605   0.210E+01    0.419E+00
DAV:   3    -0.854717998603E+03   -0.17940E-01   -0.21359E-01  4515   0.102E+01    0.163E+00
DAV:   4    -0.854715710284E+03    0.22883E-02   -0.53930E-02  5010   0.728E+00    0.400E-01
DAV:   5    -0.854716464008E+03   -0.75372E-03   -0.14910E-02  4785   0.162E+00    0.470E-01
DAV:   6    -0.854716854014E+03   -0.39001E-03   -0.25417E-03  4530   0.479E-01    0.647E-01
DAV:   7    -0.854716763684E+03    0.90331E-04   -0.11330E-03  4605   0.355E-01    0.219E-01
DAV:   8    -0.854716677618E+03    0.86066E-04   -0.32797E-04  4785   0.424E-01    0.135E-01
DAV:   9    -0.854716665426E+03    0.12192E-04   -0.14048E-04  3465   0.118E-01
   1 F= -.85471667E+03 E0= -.85471667E+03  d E =-.804800E-13
  in kB      45.91474    48.62844    48.81349    -0.00348     0.12961     0.00869
  external pressure =       47.79 kB  Pullay stress =        0.00 kB

Zn at 5 GPa, as DFT relaxed it:
P63/mmc; a 2.595, b 2.595, c 4.598, α 90.0, β 90.0, γ 120.0
Zn 2d 0.333 0.667 0.750
Zn has 12 neighbours at 2.59–2.74 Å.

VASP's OSZICAR for Zn at 5 GPa, and the stress from its OUTCAR, to which the script adds a correction for the finite basis (the Pulay stress):
       N       E                     dE             d eps       ncg     rms          rms(c)
DAV:   1    -0.170296339953E+02   -0.17030E+02   -0.73714E-01 10160   0.218E+01    0.149E+00
DAV:   2    -0.169601840753E+02    0.69450E-01   -0.41966E-01  9936   0.197E+01    0.205E-01
DAV:   3    -0.169596630548E+02    0.52102E-03   -0.13900E-02  9328   0.354E+00    0.896E-02
DAV:   4    -0.169594783425E+02    0.18471E-03   -0.78522E-04 11520   0.560E-01    0.221E-02
DAV:   5    -0.169594817614E+02   -0.34188E-05   -0.77150E-05  8768   0.266E-01    0.355E-03
DAV:   6    -0.169594974142E+02   -0.15653E-04   -0.24356E-06  9440   0.179E-02    0.379E-04
DAV:   7    -0.169594971446E+02    0.26966E-06   -0.31643E-08  5600   0.403E-03
   1 F= -.16959497E+02 E0= -.16958135E+02  d E =-.272347E-02
  in kB      52.64133    52.64133    41.42841    -0.00000     0.00000     0.00000
  external pressure =       48.90 kB  Pullay stress =        0.00 kB

H at 5 GPa, as DFT relaxed it:
Cmce; a 3.667, b 3.608, c 3.656, α 90.0, β 90.0, γ 90.0
H 8f 0.500 0.574 0.570
H–H contacts of 0.74 Å.

VASP's OSZICAR for H at 5 GPa, and the stress from its OUTCAR, to which the script adds a correction for the finite basis (the Pulay stress):
       N       E                     dE             d eps       ncg     rms          rms(c)
DAV:   1    -0.134797155478E+02   -0.13480E+02   -0.11411E-01  7856   0.167E+00    0.111E-01
DAV:   2    -0.134801034475E+02   -0.38790E-03   -0.72737E-04 10880   0.145E-01    0.698E-02
DAV:   3    -0.134802151574E+02   -0.11171E-03   -0.11205E-04  8048   0.653E-02    0.392E-03
DAV:   4    -0.134802156731E+02   -0.51569E-06   -0.15608E-07 10832   0.205E-03    0.248E-03
DAV:   5    -0.134802162946E+02   -0.62147E-06   -0.37982E-07  8272   0.330E-03
   1 F= -.13480216E+02 E0= -.13480216E+02  d E =-.641423E-16
  in kB      41.98720    42.44592    42.40927     0.00000     0.00000     0.00000
  external pressure =       42.28 kB  Pullay stress =        0.00 kB

ZnI2 at 5 GPa, as DFT relaxed it:
P-3m1; a 3.911, b 3.911, c 6.282, α 90.0, β 90.0, γ 120.0
Zn 1a 0.000 0.000 0.000
I 2d 0.667 0.333 0.744
Zn has 6 I at 2.77 Å.

VASP's OSZICAR for ZnI2 at 5 GPa, and the stress from its OUTCAR, to which the script adds a correction for the finite basis (the Pulay stress):
       N       E                     dE             d eps       ncg     rms          rms(c)
DAV:   1    -0.587927474549E+02   -0.58793E+02   -0.12658E+00  2368   0.277E+01    0.204E+00
DAV:   2    -0.587284722653E+02    0.64275E-01   -0.41394E-01  2496   0.202E+01    0.123E+00
DAV:   3    -0.587298453717E+02   -0.13731E-02   -0.12078E-02  2560   0.312E+00    0.700E-01
DAV:   4    -0.587297360672E+02    0.10930E-03   -0.30257E-03  2848   0.604E-01    0.926E-02
DAV:   5    -0.587297086799E+02    0.27387E-04   -0.22571E-04  2400   0.121E-01    0.439E-02
DAV:   6    -0.587297012008E+02    0.74791E-05   -0.12081E-05  2496   0.308E-02    0.183E-02
DAV:   7    -0.587297059209E+02   -0.47201E-05   -0.22640E-06  2464   0.144E-02    0.403E-03
DAV:   8    -0.587297043529E+02    0.15680E-05   -0.31337E-07  1760   0.317E-03    0.269E-03
DAV:   9    -0.587297043410E+02    0.11846E-07   -0.52376E-08  1776   0.209E-03
   1 F= -.58729704E+02 E0= -.58729704E+02  d E =-.268078E-19
  in kB      47.89085    47.89085    50.02366     0.00000     0.00000    -0.00000
  external pressure =       48.60 kB  Pullay stress =        0.00 kB
